# Tests for magnetic moments: BaTi12Zn4

BaTi12Zn4 is treated as an alloy, with no charges.

Our DFT code, spin-polarised r²SCAN, polymorph F2 (state F2-1), seeded moments: parallel (some lines and columns)
Crystal: 34 atoms, lattice volume = 646.871 Å³
Starting moments: Σ|m| = 24 μB on 24 of 34 sites
SCF iter   1: F=-96815.800830 eV  dr2=1.86e3  M=8.741 μB ∫|m|=9.116 μB
SCF iter   2: F=-98183.331359 eV  dr2=4.73e2  M=10.018 μB ∫|m|=10.067 μB
SCF iter  52: F=-98641.522767 eV  dr2=4.70e-5  M=0.003 μB ∫|m|=0.249 μB
SCF iter 102: F=-98641.522757 eV  dr2=3.52e-7  M=-0.014 μB ∫|m|=0.164 μB
SCF converged after 102 iterations
Magnetization: -0.0139 μB (201.9931 up, 202.0069 down)
Absolute magnetization: 0.1657 μB (∫|ρ↑−ρ↓|, with the PAW one-centre terms)
E sigma→0 (E₀):  -98641.430197 eV

Our DFT code, spin-polarised r²SCAN, polymorph F2 (state F2-1), seeded moments: opposed 1 (some lines and columns)
Crystal: 34 atoms, lattice volume = 646.871 Å³
Starting moments: Σ|m| = 24 μB on 24 of 34 sites
SCF iter   1: F=-96533.771738 eV  dr2=2.14e3  M=-0.472 μB ∫|m|=12.016 μB
SCF iter   2: F=-98136.251665 eV  dr2=5.20e2  M=-0.042 μB ∫|m|=12.182 μB
SCF iter  16: F=-98641.533482 eV  dr2=1.78e-2  M=-0.071 μB ∫|m|=6.039 μB
SCF iter  30: F=-98641.554494 eV  dr2=4.26e-7  M=-0.034 μB ∫|m|=6.864 μB
SCF converged after 30 iterations
Magnetization: -0.0339 μB (201.9830 up, 202.0170 down)
Absolute magnetization: 6.9723 μB (∫|ρ↑−ρ↓|, with the PAW one-centre terms)
E sigma→0 (E₀):  -98641.468318 eV

Our DFT code, spin-polarised r²SCAN, polymorph F2 (state F2-1), seeded moments: opposed 2 (some lines and columns)
Crystal: 34 atoms, lattice volume = 646.871 Å³
Starting moments: Σ|m| = 24 μB on 24 of 34 sites
SCF iter   1: F=-96584.756869 eV  dr2=2.09e3  M=0.935 μB ∫|m|=11.244 μB
SCF iter   2: F=-98146.938533 eV  dr2=5.09e2  M=0.167 μB ∫|m|=11.543 μB
SCF iter  14: F=-98641.543490 eV  dr2=7.06e-3  M=-0.090 μB ∫|m|=6.673 μB
SCF iter  26: F=-98641.555094 eV  dr2=2.00e-7  M=-0.068 μB ∫|m|=6.885 μB
SCF converged after 26 iterations
Magnetization: -0.0679 μB (201.9661 up, 202.0339 down)
Absolute magnetization: 6.9881 μB (∫|ρ↑−ρ↓|, with the PAW one-centre terms)
E sigma→0 (E₀):  -98641.469374 eV

Our DFT code, spin-polarised r²SCAN, polymorph F3 (state F3-1), seeded moments: parallel (some lines and columns)
Crystal: 34 atoms, lattice volume = 647.087 Å³
Starting moments: Σ|m| = 24 μB on 24 of 34 sites
SCF iter   1: F=-96807.381325 eV  dr2=1.87e3  M=8.830 μB ∫|m|=9.185 μB
SCF iter   2: F=-98193.159370 eV  dr2=4.63e2  M=10.140 μB ∫|m|=10.185 μB
SCF iter  40: F=-98641.483824 eV  dr2=5.07e-6  M=0.079 μB ∫|m|=0.714 μB
SCF iter  78: F=-98641.483722 eV  dr2=8.11e-11  M=0.024 μB ∫|m|=0.378 μB
SCF converged after 78 iterations
Magnetization: 0.0244 μB (202.0122 up, 201.9878 down)
Absolute magnetization: 0.3786 μB (∫|ρ↑−ρ↓|, with the PAW one-centre terms)
E sigma→0 (E₀):  -98641.390877 eV

Our DFT code, spin-polarised r²SCAN, polymorph F3 (state F3-1), seeded moments: opposed 1 (some lines and columns)
Crystal: 34 atoms, lattice volume = 647.087 Å³
Starting moments: Σ|m| = 24 μB on 24 of 34 sites
SCF iter   1: F=-96585.928791 eV  dr2=2.09e3  M=0.761 μB ∫|m|=12.227 μB
SCF iter   2: F=-98188.106015 eV  dr2=4.68e2  M=-0.002 μB ∫|m|=12.234 μB
SCF iter  20: F=-98641.495668 eV  dr2=2.07e-4  M=-0.020 μB ∫|m|=3.997 μB
SCF iter  38: F=-98641.497230 eV  dr2=1.84e-7  M=-0.029 μB ∫|m|=5.432 μB
SCF converged after 38 iterations
Magnetization: -0.0290 μB (201.9855 up, 202.0145 down)
Absolute magnetization: 5.5498 μB (∫|ρ↑−ρ↓|, with the PAW one-centre terms)
E sigma→0 (E₀):  -98641.409637 eV

Our DFT code, spin-polarised r²SCAN, polymorph F3 (state F3-1), seeded moments: opposed 2 (some lines and columns)
Crystal: 34 atoms, lattice volume = 647.087 Å³
Starting moments: Σ|m| = 24 μB on 24 of 34 sites
SCF iter   1: F=-96539.222131 eV  dr2=2.13e3  M=0.305 μB ∫|m|=11.433 μB
SCF iter   2: F=-98135.137795 eV  dr2=5.21e2  M=0.465 μB ∫|m|=11.238 μB
SCF iter  15: F=-98641.467269 eV  dr2=2.72e-2  M=0.040 μB ∫|m|=4.203 μB
SCF iter  29: F=-98641.497230 eV  dr2=1.32e-7  M=0.029 μB ∫|m|=5.434 μB
SCF converged after 29 iterations
Magnetization: 0.0290 μB (202.0145 up, 201.9855 down)
Absolute magnetization: 5.5511 μB (∫|ρ↑−ρ↓|, with the PAW one-centre terms)
E sigma→0 (E₀):  -98641.409637 eV
